# The study of a defect in HSE06 for F1-1: Si4SnPbO12

Its self-consistent runs, the preliminary ones and those for corrections included. Energies and band edges depend on the cutoff and k-points, and different programs and functionals share no zero. A gap that is reported also takes in k-points off these meshes
| Program | Functional | Cutoff (eV) | Cell | Å³/atom | k-points | Energy (eV) | Band edges on its mesh (eV) | Pressure (GPa) | Largest force (eV/Å) |
| --- | --- | --- | --- | --- | --- | --- | --- | --- | --- |
| Our DFT code | r2scan+rvv10 | 500 | Pb1Sn1Si4O12 | 9.348 | 12 | −27341.16239 | 9.0552 11.3514 | −0.421 | 0.0342 |
| Our DFT code | r2scan+rvv10 | 500 | Pb1Sn1Si4O12 | 9.333 | 12 | −27341.16291 | 9.0797 11.3997 | 0.007 | 0.0021 |
| Our DFT code | r2scan+rvv10 | 500 | Pb1Sn1Si4O12 | 9.333 | 40 | −27341.16310 | 9.0902 11.3999 | 0.009 | 0.0018 |
| Our DFT code | r2scan (the frozen core as stored) | 500 | Pb1Sn1Si4O12 | 9.333 | 12 | −27350.92444 | 9.0860 11.4091 | 1.241 | 0.0558 |
| Our DFT code | r2scan (the frozen core as stored) | 500 | Pb1Sn1Si4O12 | 9.333 | 40 | −27350.92463 | 9.0964 11.4091 | 1.244 | 0.0560 |
| Our DFT code | r2scan (the frozen core as stored) | 500 | Pb1Sn1Si4O12 | 9.333 | 40 | −27350.92463 | 9.0964 11.4091 |  |  |
| Our DFT code | hse06 (the frozen core as stored) | 500 | Pb1Sn1Si4O12 | 9.333 | 12 | −27300.48959 | 8.1972 11.6297 |  |  |
| Our DFT code | r2scan (the frozen core as stored) | 500 | Pb1Sn1Si4O12 | 9.333 | 24 | −27350.92460 | 9.0934 11.4091 | 1.243 | 0.0560 |
| VASP | r2scan | 420 | Pb1Sn1Si4O12 | 9.333 | 24 | −231.53957 |  | −1.467 | 0.0549 |
| VASP | r2scan+rvv10 | 420 | Pb1Sn1Si4O12 | 9.333 | 24 | −228.82442 |  | −2.792 | 0.0219 |
| Our DFT code | r2scan | 500 | Pb1Sn1Si4O12 | 9.333 | 12 | −27350.96491 | 9.0898 11.4160 | 1.431 | 0.0331 |
| Our DFT code | r2scan | 500 | Pb1Sn1Si4O12 | 9.333 | 40 | −27350.96509 | 9.1001 11.4161 | 1.433 | 0.0333 |
| Our DFT code | r2scan | 500 | Pb1Sn1Si4O12 | 9.333 | 12 | −27350.96491 | 9.0898 11.4161 |  |  |
| Our DFT code | r2scan | 500 | Pb1Sn1Si4O12 | 9.333 | 17 | −27350.96502 | 9.0970 11.4160 |  |  |

Its other runs
| Program | Run | Functional | Cutoff or basis | Atoms | k-mesh | Charge | Energy (eV) | Levels round the gap (eV) |
| --- | --- | --- | --- | --- | --- | --- | --- | --- |
| VASP | supercell | pbesol | 300 eV | 126 | one point |  | −945.18202 | 6.001 6.010 8.196 8.370 |
| VASP | supercell | pbesol | 300 eV | 126 | one point | -1 | −938.59848 | 6.026 6.087 8.168 8.332 |
| VASP | supercell | pbesol | 300 eV | 126 | one point | +1 | −950.60353 | 5.929 5.940 5.957 8.184 |
| VASP | supercell | pbesol | 300 eV | 126 | one point | +1 | −950.60319 | 5.929 5.940 5.957 8.184 |
| VASP | supercell | pbesol | 300 eV | 126 | one point | +1 | −949.10622 | 6.014 6.059 7.784 8.225 |
| VASP | supercell | pbesol | 300 eV | 126 | one point |  | −944.65253 | 5.948 5.957 8.179 8.348; 5.971 5.994 6.029 8.185 |
| VASP | supercell | pbesol | 300 eV | 126 | one point |  | −944.65238 | 5.949 5.958 8.181 8.350; 5.973 5.996 6.032 8.187 |
| VASP | supercell | pbesol | 300 eV | 126 | one point |  | −944.65245 | 5.948 5.957 8.180 8.349; 5.972 5.994 6.032 8.186 |
| VASP | supercell | r2scan+rvv10 | 420 eV | 126 | one point |  | −1601.74466 | 6.064 6.082 8.809 9.001 |
| VASP | supercell | r2scan+rvv10 | 420 eV | 126 | one point | -1 | −1562.56896 | 6.093 6.163 8.777 8.954 |
| VASP | supercell | r2scan+rvv10 | 420 eV | 126 | one point | +1 | −1573.64699 | 6.082 6.132 8.416 8.836 |
| VASP | supercell | r2scan+rvv10 | 420 eV | 126 | one point |  | −1568.71335 | 6.003 6.024 8.795 8.977; 6.051 6.074 6.127 8.802 |
| VASP | supercell distorted for a carrier | pbesol | 300 eV | 126 | one point | -1 | −937.82463 | 6.331 7.338 8.131 8.277 |
| VASP | supercell distorted for a carrier | pbesol | 300 eV | 126 | one point | -1 | −937.79560 | 6.347 7.364 8.129 8.273 |
| VASP | supercell distorted for a carrier | pbesol | 300 eV | 126 | one point | -1 | −937.80833 | 6.345 7.354 8.136 8.280 |
| VASP | supercell distorted for a carrier | r2scan+rvv10 | 420 eV | 126 | one point | -1 | −1561.69681 | 6.465 7.557 8.728 8.880 |
| VASP | supercell | pbesol | 300 eV | 126 | one point | -1 | −938.59861 | 6.026 6.086 8.168 8.331 |
| VASP | supercell | hse06 | 420 eV | 126 | one point | +1 | −1119.88068 | 5.158 5.223 8.717 9.089 |
| VASP | supercell | hse06 | 420 eV | 126 | one point |  | −1115.36856 | 5.141 5.189 9.043 9.269 |
| VASP | supercell | hse06 | 420 eV | 126 | one point |  | −1114.25122 | 5.094 5.140 9.047 9.256; 5.182 5.211 5.579 9.053 |
| VASP | supercell | hse06 | 420 eV | 126 | one point | -1 | −1108.81708 | 5.171 5.257 9.012 9.218 |
| VASP | supercell | hse06 | 420 eV | 126 | one point |  | −1114.50735 | 5.120 5.196 9.043 9.242; 5.139 5.201 6.543 9.046 |
